# Ordering by a cluster expansion and Monte Carlo: BaZn3Au5

DFT here is VASP in r²SCAN+rVV10.

## The cells

The lattice of BaZn3Au5 (F1), in its primitive cell (Å, degrees and fractional coordinates), with the shared sites' fillings Zn 0.375, Au 0.625
P4/mnc; a 8.163, b 8.163, c 5.360, α 90.0, β 90.0, γ 90.0
Zn/Au 0.116 0.616 0.750
Zn/Au 0.384 0.116 0.750
Zn/Au 0.116 0.616 0.250
Zn/Au 0.884 0.384 0.750
Zn/Au 0.884 0.384 0.250
Zn/Au 0.616 0.884 0.250
Zn/Au 0.384 0.116 0.250
Zn/Au 0.616 0.884 0.750
Ba 0.000 0.000 0.000
Ba 0.500 0.500 0.500
Zn/Au 0.354 0.775 0.000
Zn/Au 0.146 0.275 0.500
Zn/Au 0.275 0.854 0.500
Zn/Au 0.775 0.646 0.000
Zn/Au 0.854 0.725 0.500
Zn/Au 0.225 0.354 0.000
Zn/Au 0.725 0.146 0.500
Zn/Au 0.646 0.225 0.000

The last line of VASP's OSZICAR on the fine mesh, in eV for the primitive cell
F3-1, 54 atoms: 1 F= -.18223950E+04 E0= -.18223571E+04  d E =-.758354E-01
F1-1, 18 atoms: 1 F= -.60746504E+03 E0= -.60745109E+03  d E =-.278908E-01
F1-4, 36 atoms: 1 F= -.12147831E+04 E0= -.12147538E+04  d E =-.586182E-01
F1-16, 36 atoms: 1 F= -.12147361E+04 E0= -.12147064E+04  d E =-.593813E-01
F1-73, 36 atoms: 1 F= -.12145681E+04 E0= -.12145369E+04  d E =-.623497E-01
F1-288, 36 atoms: 1 F= -.12144384E+04 E0= -.12144050E+04  d E =-.667489E-01
O7, 18 atoms: 1 F= -.60719614E+03 E0= -.60718173E+03  d E =-.288265E-01
O8, 18 atoms: 1 F= -.60719374E+03 E0= -.60717839E+03  d E =-.306928E-01
F1-725, 36 atoms: 1 F= -.12142219E+04 E0= -.12141940E+04  d E =-.558561E-01
O10, 18 atoms: 1 F= -.60710841E+03 E0= -.60709395E+03  d E =-.289269E-01
O11, 18 atoms: 1 F= -.60709142E+03 E0= -.60707495E+03  d E =-.329472E-01
O12, 18 atoms: 1 F= -.60706797E+03 E0= -.60705210E+03  d E =-.317401E-01
O13, 18 atoms: 1 F= -.60704976E+03 E0= -.60703595E+03  d E =-.276199E-01
O14, 18 atoms: 1 F= -.60704064E+03 E0= -.60702535E+03  d E =-.305871E-01
O15, 18 atoms: 1 F= -.60703935E+03 E0= -.60702512E+03  d E =-.284576E-01
O16, 18 atoms: 1 F= -.60700115E+03 E0= -.60698462E+03  d E =-.330534E-01
O17, 18 atoms: 1 F= -.60697798E+03 E0= -.60696282E+03  d E =-.303272E-01
O18, 18 atoms: 1 F= -.60697513E+03 E0= -.60696145E+03  d E =-.273627E-01
O19, 18 atoms: 1 F= -.60697604E+03 E0= -.60696047E+03  d E =-.311470E-01
O20, 18 atoms: 1 F= -.60695670E+03 E0= -.60694289E+03  d E =-.276197E-01
O21, 18 atoms: 1 F= -.60695014E+03 E0= -.60693332E+03  d E =-.336445E-01
O22, 18 atoms: 1 F= -.60694204E+03 E0= -.60692793E+03  d E =-.282201E-01
O23, 18 atoms: 1 F= -.60692656E+03 E0= -.60691464E+03  d E =-.238434E-01
O24, 36 atoms: 1 F= -.12138321E+04 E0= -.12138048E+04  d E =-.546305E-01
O25, 18 atoms: 1 F= -.60686328E+03 E0= -.60684989E+03  d E =-.267760E-01
O26, 36 atoms: 1 F= -.12137251E+04 E0= -.12136925E+04  d E =-.653032E-01
O27, 18 atoms: 1 F= -.60683989E+03 E0= -.60682536E+03  d E =-.290525E-01
O28, 18 atoms: 1 F= -.60683764E+03 E0= -.60682274E+03  d E =-.297948E-01
O29, 18 atoms: 1 F= -.60678985E+03 E0= -.60677345E+03  d E =-.328111E-01
O30, 18 atoms: 1 F= -.60672818E+03 E0= -.60671259E+03  d E =-.311897E-01
O31, 18 atoms: 1 F= -.60671979E+03 E0= -.60670673E+03  d E =-.261101E-01
O32, 18 atoms: 1 F= -.60669860E+03 E0= -.60668562E+03  d E =-.259534E-01
O33, 18 atoms: 1 F= -.60670147E+03 E0= -.60668484E+03  d E =-.332468E-01
O34, 18 atoms: 1 F= -.60658453E+03 E0= -.60657347E+03  d E =-.221239E-01
O35, 18 atoms: 1 F= -.60655267E+03 E0= -.60653523E+03  d E =-.348860E-01
F1-SQS, 36 atoms: 1 F= -.12130733E+04 E0= -.12130464E+04  d E =-.536085E-01
O37, 18 atoms: 1 F= -.60648309E+03 E0= -.60646946E+03  d E =-.272540E-01

Orderings in DFT, in meV per atom from the lowest. Those without an earlier name are named O with their rank
| Ordering | Atoms | Space group | Volume (Å³/atom) | Gap in r²SCAN+rVV10 (eV) | DFT | Predicted with it left out |
| --- | --- | --- | --- | --- | --- | --- |
| F3-1 | 54 | P-1 | 19.60 | 0.000 | 0.00 | 3.77 |
| F1-1 | 18 | C2/c | 19.58 | 0.000 | 0.07 | 4.81 |
| F1-4 | 36 | P-1 | 19.66 | 0.000 | 4.19 | 2.74 |
| F1-16 | 36 | P1 | 19.62 | 0.000 | 5.51 | 4.26 |
| F1-73 | 36 | P1 | 19.67 | 0.000 | 10.22 | 8.86 |
| F1-288 | 36 | P1 | 19.75 | 0.000 | 13.88 | 11.54 |
| O7 | 18 | P1 | 19.72 | 0.000 | 15.03 | 16.28 |
| O8 | 18 | P1 | 19.69 | 0.000 | 15.22 | 16.71 |
| F1-725 | 36 | P1 | 19.83 | 0.000 | 19.74 | 21.69 |
| O10 | 18 | P1 | 19.78 | 0.000 | 19.91 | 23.70 |
| O11 | 18 | P1 | 19.69 | 0.000 | 20.97 | 19.07 |
| O12 | 18 | P1 | 19.71 | 0.000 | 22.24 | 16.48 |
| O13 | 18 | P2_1 | 19.81 | 0.000 | 23.13 | 25.14 |
| O14 | 18 | P1 | 19.91 | 0.000 | 23.72 | 26.85 |
| O15 | 18 | P2_1 | 19.87 | 0.000 | 23.73 | 30.87 |
| O16 | 18 | P1 | 19.72 | 0.000 | 25.98 | 24.96 |
| O17 | 18 | P-1 | 19.92 | 0.000 | 27.20 | 27.47 |
| O18 | 18 | P1 | 19.80 | 0.000 | 27.27 | 25.54 |
| O19 | 18 | P2_1 | 19.91 | 0.000 | 27.33 | 24.76 |
| O20 | 18 | P1 | 19.76 | 0.000 | 28.30 | 32.60 |
| O21 | 18 | P1 | 19.83 | 0.000 | 28.84 | 25.54 |
| O22 | 18 | P1 | 19.83 | 0.000 | 29.13 | 33.95 |
| O23 | 18 | P1 | 19.80 | 0.000 | 29.87 | 28.91 |
| O24 | 36 | P1 | 19.88 | 0.000 | 30.55 | 28.88 |
| O25 | 18 | P1 | 19.74 | 0.000 | 33.47 | 33.65 |
| O26 | 36 | P1 | 19.80 | 0.000 | 33.67 | 29.74 |
| O27 | 18 | P1 | 19.98 | 0.000 | 34.83 | 36.31 |
| O28 | 18 | P1 | 19.97 | 0.000 | 34.98 | 34.25 |
| O29 | 18 | P1 | 19.92 | 0.000 | 37.72 | 36.38 |
| O30 | 18 | P1 | 20.11 | 0.000 | 41.10 | 42.51 |
| O31 | 18 | P1 | 19.88 | 0.000 | 41.42 | 36.44 |
| O32 | 18 | P1 | 19.89 | 0.000 | 42.60 | 41.16 |
| O33 | 18 | P1 | 19.80 | 0.000 | 42.64 | 37.79 |
| O34 | 18 | P1 | 19.99 | 0.000 | 48.83 | 49.53 |
| O35 | 18 | P1 | 20.09 | 0.000 | 50.95 | 50.25 |
| F1-SQS | 36 | P1 | 20.04 | 0.000 | 51.62 | 57.70 |
| O37 | 18 | P1 | 20.25 | 0.000 | 54.60 | 51.74 |

## The lowest new orderings as DFT relaxed them

O7: a 5.401, b 8.045, c 8.176, α 88.9, β 88.5, γ 89.6
Zn 0.746 0.104 0.620
Au 0.735 0.366 0.126
Zn 0.258 0.101 0.621
Au 0.750 0.891 0.377
Au 0.248 0.890 0.374
Zn 0.242 0.596 0.881
Zn 0.253 0.379 0.123
Zn 0.752 0.594 0.881
Ba 0.994 0.014 0.011
Ba 0.507 0.529 0.492
Au 0.992 0.358 0.734
Zn 0.501 0.161 0.315
Au 0.481 0.286 0.840
Au 0.004 0.790 0.673
Au 0.500 0.862 0.772
Au 0.024 0.247 0.381
Au 0.504 0.729 0.117
Au 0.007 0.647 0.188
Energy 15.03 meV per atom.

O8: a 5.395, b 8.180, c 8.046, α 90.7, β 91.0, γ 86.7
Au 0.746 0.118 0.621
Au 0.728 0.384 0.104
Zn 0.254 0.122 0.622
Zn 0.750 0.878 0.392
Au 0.239 0.890 0.404
Zn 0.261 0.614 0.897
Zn 0.235 0.373 0.112
Zn 0.754 0.619 0.892
Ba 0.991 0.005 0.004
Ba 0.501 0.504 0.484
Au 0.025 0.360 0.786
Au 0.508 0.136 0.267
Zn 0.504 0.294 0.841
Au 0.984 0.751 0.656
Au 0.478 0.851 0.744
Au 0.015 0.240 0.361
Au 0.508 0.752 0.138
Au 0.015 0.652 0.202
Energy 15.22 meV per atom.

O10: a 5.435, b 8.181, c 8.012, α 91.5, β 91.3, γ 89.6
Zn 0.755 0.121 0.591
Zn 0.750 0.378 0.090
Zn 0.244 0.117 0.592
Zn 0.743 0.877 0.376
Au 0.273 0.862 0.383
Au 0.246 0.646 0.872
Au 0.267 0.389 0.099
Au 0.747 0.638 0.890
Ba 0.022 0.003 0.028
Ba 0.499 0.503 0.526
Au 0.997 0.341 0.775
Au 0.526 0.154 0.287
Au 0.512 0.199 0.858
Au 0.971 0.834 0.653
Zn 0.497 0.882 0.734
Au 0.001 0.285 0.373
Zn 0.487 0.686 0.156
Au 0.959 0.628 0.243
Energy 19.91 meV per atom.

O11: a 5.381, b 8.132, c 8.119, α 89.0, β 89.9, γ 93.9
Zn 0.743 0.126 0.623
Zn 0.765 0.386 0.120
Au 0.233 0.105 0.624
Zn 0.754 0.897 0.395
Zn 0.250 0.882 0.397
Zn 0.259 0.634 0.887
Au 0.261 0.409 0.119
Au 0.757 0.623 0.898
Ba 0.998 0.008 0.999
Ba 0.494 0.482 0.496
Au 0.020 0.368 0.771
Au 0.488 0.130 0.250
Au 0.521 0.266 0.865
Zn 1.000 0.770 0.649
Au 0.514 0.835 0.684
Au 0.981 0.208 0.347
Au 0.485 0.757 0.153
Au 0.972 0.657 0.249
Energy 20.97 meV per atom.

O12: a 5.440, b 8.053, c 8.107, α 89.6, β 87.7, γ 90.0
Zn 0.751 0.123 0.617
Zn 0.766 0.399 0.115
Au 0.238 0.139 0.633
Zn 0.740 0.895 0.387
Au 0.249 0.899 0.385
Au 0.234 0.613 0.886
Zn 0.254 0.390 0.117
Zn 0.727 0.617 0.877
Ba 0.013 0.986 0.000
Ba 0.483 0.500 0.501
Zn 0.996 0.359 0.793
Au 0.512 0.158 0.251
Au 0.534 0.286 0.864
Au 0.975 0.736 0.624
Au 0.509 0.862 0.718
Au 0.992 0.232 0.349
Au 0.524 0.717 0.151
Au 0.998 0.633 0.258
Energy 22.24 meV per atom.

O13: a 5.483, b 7.913, c 8.222, α 90.0, β 89.2, γ 90.0
Zn 0.771 0.125 0.628
Zn 0.752 0.414 0.118
Au 0.255 0.127 0.651
Zn 0.748 0.914 0.385
Au 0.255 0.907 0.387
Au 0.245 0.628 0.851
Au 0.244 0.407 0.116
Zn 0.729 0.625 0.875
Ba 0.031 0.977 0.008
Ba 0.469 0.477 0.495
Au 0.946 0.351 0.811
Au 0.531 0.122 0.186
Zn 0.497 0.264 0.882
Zn 0.003 0.764 0.620
Au 0.554 0.851 0.692
Au 0.964 0.234 0.358
Au 0.535 0.734 0.145
Au 0.968 0.622 0.317
Energy 23.13 meV per atom.

O14: a 5.369, b 8.154, c 8.200, α 91.9, β 92.6, γ 90.8
Zn 0.742 0.109 0.608
Au 0.768 0.386 0.126
Zn 0.244 0.107 0.617
Zn 0.741 0.882 0.372
Au 0.237 0.880 0.381
Zn 0.244 0.621 0.871
Zn 0.267 0.385 0.111
Au 0.760 0.620 0.888
Ba 0.001 0.011 0.009
Ba 0.507 0.509 0.509
Au 0.011 0.347 0.762
Au 0.510 0.155 0.298
Au 0.508 0.264 0.847
Au 0.973 0.805 0.651
Au 0.483 0.868 0.743
Au 0.022 0.239 0.374
Au 0.482 0.700 0.151
Zn 0.997 0.653 0.207
Energy 23.72 meV per atom.

O15: a 5.594, b 7.700, c 8.304, α 90.0, β 89.4, γ 90.0
Au 0.518 0.405 0.855
Au 0.482 0.905 0.145
Zn 0.997 0.419 0.863
Au 0.500 0.623 0.584
Au 0.010 0.612 0.596
Au 0.990 0.112 0.404
Zn 0.003 0.919 0.137
Au 0.500 0.123 0.416
Ba 0.725 0.959 0.767
Ba 0.275 0.459 0.233
Au 0.781 0.233 0.103
Au 0.219 0.733 0.897
Au 0.218 0.120 0.929
Zn 0.755 0.345 0.566
Zn 0.233 0.273 0.633
Au 0.782 0.620 0.071
Zn 0.245 0.845 0.434
Zn 0.767 0.773 0.367
Energy 23.73 meV per atom.

O16: a 5.376, b 8.090, c 8.168, α 90.4, β 88.5, γ 91.4
Zn 0.777 0.129 0.618
Zn 0.742 0.385 0.108
Au 0.272 0.125 0.583
Au 0.731 0.911 0.381
Zn 0.237 0.882 0.374
Zn 0.246 0.626 0.882
Zn 0.253 0.394 0.107
Au 0.746 0.613 0.882
Ba 0.994 0.989 0.002
Ba 0.505 0.513 0.518
Au 0.029 0.343 0.803
Zn 0.483 0.163 0.275
Au 0.514 0.237 0.873
Au 0.019 0.781 0.640
Au 0.508 0.876 0.747
Au 0.983 0.242 0.334
Au 0.476 0.700 0.159
Au 0.980 0.635 0.240
Energy 25.98 meV per atom.

O17: a 5.340, b 8.108, c 8.287, α 90.5, β 89.5, γ 91.6
Au 0.258 0.121 0.616
Au 0.288 0.392 0.097
Zn 0.749 0.111 0.611
Zn 0.251 0.889 0.389
Au 0.742 0.879 0.384
Au 0.712 0.608 0.903
Zn 0.788 0.383 0.121
Zn 0.212 0.617 0.879
Ba 0.500 0.000 0.000
Ba 0.000 0.500 0.500
Zn 0.480 0.350 0.784
Au 0.027 0.146 0.271
Au 0.964 0.288 0.840
Au 0.466 0.761 0.646
Au 0.973 0.854 0.729
Au 0.534 0.239 0.354
Au 0.036 0.712 0.160
Zn 0.520 0.650 0.216
Energy 27.20 meV per atom.

O18: a 5.395, b 8.139, c 8.118, α 90.1, β 90.1, γ 91.0
Zn 0.740 0.086 0.621
Au 0.750 0.394 0.127
Zn 0.250 0.091 0.627
Au 0.736 0.867 0.375
Zn 0.235 0.882 0.385
Zn 0.246 0.596 0.879
Au 0.255 0.382 0.121
Zn 0.760 0.597 0.877
Ba 0.992 0.036 0.011
Ba 0.496 0.514 0.490
Au 1.000 0.360 0.725
Au 0.482 0.149 0.317
Au 0.502 0.282 0.828
Au 0.011 0.791 0.665
Au 0.505 0.860 0.794
Au 0.990 0.230 0.388
Zn 0.511 0.745 0.116
Au 0.034 0.680 0.178
Energy 27.27 meV per atom.

O19: a 5.305, b 8.411, c 8.051, α 90.0, β 86.2, γ 90.0
Au 0.778 0.092 0.632
Zn 0.789 0.384 0.112
Zn 0.286 0.121 0.607
Zn 0.711 0.884 0.390
Au 0.204 0.888 0.405
Zn 0.214 0.621 0.895
Au 0.295 0.388 0.098
Au 0.722 0.592 0.871
Ba 0.022 0.009 0.021
Ba 0.478 0.509 0.482
Au 0.051 0.341 0.779
Au 0.522 0.150 0.284
Zn 0.544 0.289 0.832
Zn 0.955 0.789 0.671
Au 0.448 0.841 0.724
Au 0.009 0.249 0.362
Au 0.490 0.749 0.141
Au 0.978 0.650 0.220
Energy 27.33 meV per atom.

O20: a 5.548, b 8.311, c 7.738, α 91.3, β 90.0, γ 94.0
Zn 0.720 0.130 0.619
Au 0.756 0.351 0.127
Au 0.261 0.147 0.598
Au 0.789 0.899 0.405
Zn 0.268 0.882 0.415
Zn 0.236 0.609 0.916
Au 0.253 0.353 0.120
Au 0.719 0.614 0.908
Ba 0.999 0.995 0.972
Ba 0.513 0.518 0.476
Au 0.982 0.366 0.761
Zn 0.495 0.123 0.277
Zn 0.498 0.304 0.845
Au 0.032 0.699 0.629
Au 0.488 0.865 0.742
Zn 0.985 0.215 0.361
Au 0.476 0.826 0.119
Au 0.026 0.647 0.234
Energy 28.30 meV per atom.

O21: a 5.407, b 8.075, c 8.183, α 88.1, β 91.3, γ 89.4
Au 0.750 0.110 0.624
Zn 0.754 0.396 0.122
Au 0.250 0.123 0.638
Zn 0.753 0.887 0.383
Au 0.259 0.883 0.397
Zn 0.260 0.625 0.881
Zn 0.246 0.397 0.119
Zn 0.738 0.625 0.890
Ba 0.003 0.002 0.998
Ba 0.504 0.483 0.497
Au 0.996 0.369 0.808
Au 0.511 0.144 0.240
Au 0.502 0.307 0.870
Au 0.978 0.761 0.654
Zn 0.491 0.843 0.697
Au 0.009 0.222 0.341
Au 0.497 0.719 0.144
Au 0.995 0.649 0.223
Energy 28.84 meV per atom.

O22: a 5.408, b 8.201, c 8.062, α 89.8, β 90.3, γ 86.7
Au 0.775 0.109 0.615
Zn 0.747 0.410 0.121
Au 0.269 0.137 0.645
Zn 0.718 0.902 0.372
Au 0.232 0.917 0.381
Au 0.238 0.625 0.859
Zn 0.242 0.420 0.111
Zn 0.737 0.626 0.888
Ba 0.018 0.981 0.999
Ba 0.503 0.473 0.509
Au 0.963 0.349 0.829
Au 0.513 0.151 0.206
Zn 0.506 0.261 0.884
Zn 0.000 0.764 0.613
Au 0.528 0.833 0.690
Au 0.017 0.252 0.342
Au 0.500 0.703 0.162
Au 0.990 0.629 0.298
Energy 29.13 meV per atom.

O23: a 5.569, b 7.723, c 8.286, α 89.9, β 90.4, γ 90.0
Zn 0.740 0.093 0.614
Au 0.750 0.380 0.149
Au 0.263 0.111 0.608
Zn 0.774 0.884 0.371
Au 0.232 0.889 0.346
Au 0.227 0.602 0.897
Au 0.258 0.368 0.160
Zn 0.743 0.587 0.889
Ba 0.021 0.030 0.983
Ba 0.462 0.534 0.510
Au 0.958 0.386 0.684
Zn 0.522 0.142 0.308
Au 0.526 0.271 0.857
Au 0.956 0.765 0.640
Au 0.522 0.880 0.802
Zn 0.984 0.226 0.381
Au 0.551 0.745 0.132
Zn 0.007 0.651 0.194
Energy 29.87 meV per atom.

## Every temperature

Canonical Monte Carlo (mchammer), cooling 16 boxes of 4×4×6 cells with 1536 shared sites, for about 200 kept sweeps at each temperature. Energies are from the lowest ordering in DFT, and ± is the standard error over the boxes. Vibrations are left out. The random limit has 54.29 meV per atom (± 1.91 over refits). That ± is of its height over the lowest ordering's fitted energy. The limit has an entropy of 0.5881 k per atom, from which the rest is integrated. Its error grows on cooling, and can take it below zero
| T (K) | Energy (meV/atom) | Heat capacity (k per shared site) | Entropy (k/atom) | Free energy (meV/atom) |
| --- | --- | --- | --- | --- |
| 40000 | 52.67 ± 0.04 | 0.000 ± 0.000 | 0.5878 | −1973.51 |
| 16000 | 50.76 ± 0.06 | 0.003 ± 0.000 | 0.5868 | −758.38 |
| 9000 | 48.16 ± 0.04 | 0.008 ± 0.000 | 0.5842 | −404.95 |
| 6000 | 45.46 ± 0.04 | 0.018 ± 0.001 | 0.5799 | −254.36 |
| 4000 | 41.40 ± 0.05 | 0.037 ± 0.001 | 0.5701 | −155.10 |
| 3000 | 37.66 ± 0.04 | 0.066 ± 0.003 | 0.5574 | −106.44 |
| 2400 | 33.91 ± 0.04 | 0.097 ± 0.003 | 0.5411 | −78.00 |
| 2000 | 30.46 ± 0.04 | 0.137 ± 0.004 | 0.5228 | −59.63 |
| 1700 | 26.99 ± 0.05 | 0.170 ± 0.005 | 0.5008 | −46.38 |
| 1450 | 23.33 ± 0.03 | 0.206 ± 0.005 | 0.4737 | −35.86 |
| 1319 | 21.03 ± 0.02 | 0.244 ± 0.004 | 0.4544 | −30.61 |
| 1268 | 20.04 ± 0.02 | 0.246 ± 0.004 | 0.4455 | −28.64 |
| 1200 | 18.71 ± 0.02 | 0.258 ± 0.005 | 0.4329 | −26.06 |
| 1167 | 18.06 ± 0.01 | 0.280 ± 0.004 | 0.4266 | −24.84 |
| 1116 | 16.93 ± 0.02 | 0.280 ± 0.004 | 0.4151 | −22.99 |
| 1050 | 15.48 ± 0.02 | 0.295 ± 0.005 | 0.3995 | −20.67 |
| 1015 | 14.71 ± 0.02 | 0.290 ± 0.003 | 0.3909 | −19.48 |
| 964 | 13.57 ± 0.02 | 0.292 ± 0.007 | 0.3775 | −17.79 |
| 900 | 12.12 ± 0.02 | 0.298 ± 0.006 | 0.3594 | −15.76 |
| 862 | 11.29 ± 0.02 | 0.280 ± 0.003 | 0.3485 | −14.60 |
| 812 | 10.18 ± 0.02 | 0.278 ± 0.006 | 0.3330 | −13.13 |
| 780 | 9.50 ± 0.03 | 0.252 ± 0.006 | 0.3232 | −12.22 |
| 680 | 7.57 ± 0.01 | 0.228 ± 0.010 | 0.2924 | −9.56 |
| 600 | 6.31 ± 0.03 | 0.173 ± 0.007 | 0.2693 | −7.62 |
| 520 | 5.29 ± 0.01 | 0.141 ± 0.006 | 0.2482 | −5.83 |
| 450 | 4.60 ± 0.01 | 0.114 ± 0.005 | 0.2317 | −4.38 |
| 390 | 4.09 ± 0.01 | 0.106 ± 0.004 | 0.2174 | −3.22 |
| 340 | 3.71 ± 0.00 | 0.092 ± 0.003 | 0.2053 | −2.30 |
| 300 | 3.40 ± 0.01 | 0.086 ± 0.003 | 0.1941 | −1.61 |
| 260 | 3.10 ± 0.01 | 0.092 ± 0.004 | 0.1815 | −0.97 |
| 225 | 2.85 ± 0.01 | 0.095 ± 0.005 | 0.1695 | −0.44 |
| 195 | 2.59 ± 0.01 | 0.109 ± 0.005 | 0.1549 | −0.01 |
| 170 | 2.39 ± 0.01 | 0.094 ± 0.007 | 0.1421 | 0.31 |
| 145 | 2.17 ± 0.01 | 0.109 ± 0.010 | 0.1260 | 0.60 |
| 125 | 2.02 ± 0.01 | 0.098 ± 0.009 | 0.1129 | 0.80 |
| 105 | 1.86 ± 0.01 | 0.082 ± 0.013 | 0.0966 | 0.98 |
| 90 | 1.74 ± 0.01 | 0.059 ± 0.012 | 0.0819 | 1.10 |
| 75 | 1.65 ± 0.01 | 0.048 ± 0.007 | 0.0697 | 1.20 |
| 62 | 1.58 ± 0.01 | 0.047 ± 0.007 | 0.0569 | 1.27 |
| 50 | 1.52 ± 0.02 | 0.025 ± 0.003 | 0.0447 | 1.32 |
| 40 | 1.48 ± 0.02 | 0.010 ± 0.001 | 0.0350 | 1.36 |

Order of Zn/Au in those boxes. α is the Warren–Cowley parameter of a shell, with its number of neighbours: negative where unlike neighbours are commoner than by chance. The strongest wave's share of the occupations' variance, and the correlation beyond a quarter of the box along each axis (a root mean square), are near 0 without long-range order. Both leave out the order that comes from each element's preference for kinds of site, which the next table has, so they are also 0 in a crystal that is fully ordered in that way
| T (K) | α at 2.68 Å (2) | α at 2.68 Å (1) | α at 2.69 Å (0.5) | α at 2.69 Å (2) | α at 2.83 Å (1) | Strongest wave | Far along a | Far along b | Far along c |
| --- | --- | --- | --- | --- | --- | --- | --- | --- | --- |
| 40000 | −0.011 | −0.009 | −0.009 | −0.012 | 0.002 | 0.034 | 0.03 | 0.03 | 0.03 |
| 16000 | −0.020 | −0.029 | −0.025 | −0.030 | 0.005 | 0.034 | 0.03 | 0.03 | 0.03 |
| 9000 | −0.041 | −0.056 | −0.052 | −0.055 | 0.020 | 0.034 | 0.03 | 0.03 | 0.03 |
| 6000 | −0.064 | −0.074 | −0.085 | −0.077 | 0.037 | 0.034 | 0.03 | 0.03 | 0.03 |
| 4000 | −0.099 | −0.089 | −0.116 | −0.115 | 0.075 | 0.034 | 0.03 | 0.03 | 0.03 |
| 3000 | −0.130 | −0.116 | −0.148 | −0.148 | 0.118 | 0.034 | 0.03 | 0.03 | 0.03 |
| 2400 | −0.168 | −0.120 | −0.172 | −0.188 | 0.174 | 0.033 | 0.03 | 0.03 | 0.03 |
| 2000 | −0.201 | −0.125 | −0.188 | −0.226 | 0.235 | 0.032 | 0.03 | 0.03 | 0.03 |
| 1700 | −0.243 | −0.125 | −0.194 | −0.265 | 0.304 | 0.031 | 0.03 | 0.03 | 0.03 |
| 1450 | −0.291 | −0.112 | −0.196 | −0.311 | 0.390 | 0.030 | 0.02 | 0.03 | 0.03 |
| 1319 | −0.322 | −0.099 | −0.191 | −0.343 | 0.448 | 0.029 | 0.02 | 0.02 | 0.02 |
| 1268 | −0.336 | −0.094 | −0.188 | −0.356 | 0.476 | 0.028 | 0.02 | 0.02 | 0.02 |
| 1200 | −0.356 | −0.084 | −0.183 | −0.375 | 0.512 | 0.028 | 0.02 | 0.02 | 0.02 |
| 1167 | −0.366 | −0.080 | −0.179 | −0.385 | 0.530 | 0.027 | 0.02 | 0.02 | 0.02 |
| 1116 | −0.384 | −0.070 | −0.175 | −0.401 | 0.562 | 0.027 | 0.02 | 0.02 | 0.02 |
| 1050 | −0.407 | −0.056 | −0.161 | −0.423 | 0.607 | 0.026 | 0.02 | 0.02 | 0.02 |
| 1015 | −0.420 | −0.048 | −0.156 | −0.434 | 0.630 | 0.025 | 0.02 | 0.02 | 0.02 |
| 964 | −0.440 | −0.036 | −0.144 | −0.452 | 0.667 | 0.024 | 0.02 | 0.02 | 0.02 |
| 900 | −0.464 | −0.020 | −0.128 | −0.475 | 0.715 | 0.023 | 0.02 | 0.02 | 0.02 |
| 862 | −0.478 | −0.013 | −0.121 | −0.488 | 0.742 | 0.023 | 0.02 | 0.02 | 0.02 |
| 812 | −0.498 | 0.000 | −0.108 | −0.506 | 0.779 | 0.022 | 0.02 | 0.02 | 0.02 |
| 780 | −0.511 | 0.009 | −0.099 | −0.517 | 0.803 | 0.021 | 0.02 | 0.02 | 0.02 |
| 680 | −0.545 | 0.028 | −0.077 | −0.548 | 0.872 | 0.020 | 0.02 | 0.02 | 0.02 |
| 600 | −0.567 | 0.034 | −0.061 | −0.568 | 0.919 | 0.019 | 0.02 | 0.02 | 0.02 |
| 520 | −0.583 | 0.035 | −0.053 | −0.582 | 0.954 | 0.019 | 0.02 | 0.02 | 0.02 |
| 450 | −0.591 | 0.027 | −0.050 | −0.591 | 0.975 | 0.019 | 0.02 | 0.02 | 0.02 |
| 390 | −0.596 | 0.014 | −0.052 | −0.596 | 0.988 | 0.019 | 0.02 | 0.02 | 0.02 |
| 340 | −0.598 | −0.003 | −0.054 | −0.598 | 0.995 | 0.019 | 0.02 | 0.02 | 0.02 |
| 300 | −0.599 | −0.015 | −0.057 | −0.599 | 0.998 | 0.020 | 0.02 | 0.02 | 0.02 |
| 260 | −0.600 | −0.032 | −0.061 | −0.600 | 0.999 | 0.022 | 0.02 | 0.02 | 0.02 |
| 225 | −0.600 | −0.044 | −0.062 | −0.600 | 1.000 | 0.023 | 0.03 | 0.02 | 0.02 |
| 195 | −0.600 | −0.053 | −0.064 | −0.600 | 1.000 | 0.026 | 0.03 | 0.03 | 0.02 |
| 170 | −0.600 | −0.059 | −0.065 | −0.600 | 1.000 | 0.029 | 0.03 | 0.04 | 0.03 |
| 145 | −0.600 | −0.064 | −0.066 | −0.600 | 1.000 | 0.033 | 0.04 | 0.04 | 0.03 |
| 125 | −0.600 | −0.065 | −0.066 | −0.600 | 1.000 | 0.036 | 0.04 | 0.05 | 0.03 |
| 105 | −0.600 | −0.066 | −0.067 | −0.600 | 1.000 | 0.044 | 0.05 | 0.05 | 0.04 |
| 90 | −0.600 | −0.067 | −0.067 | −0.600 | 1.000 | 0.048 | 0.05 | 0.07 | 0.03 |
| 75 | −0.600 | −0.067 | −0.067 | −0.600 | 1.000 | 0.050 | 0.05 | 0.08 | 0.04 |
| 62 | −0.600 | −0.067 | −0.067 | −0.600 | 1.000 | 0.053 | 0.06 | 0.10 | 0.04 |
| 50 | −0.600 | −0.067 | −0.067 | −0.600 | 1.000 | 0.053 | 0.06 | 0.11 | 0.04 |
| 40 | −0.600 | −0.067 | −0.067 | −0.600 | 1.000 | 0.057 | 0.06 | 0.11 | 0.04 |

The three sizes side by side, as 2×2×4 / 2×4×6 / 4×4×6 cells, with about 2667 / 642 / 200 kept sweeps at each temperature. A larger box whose energy stays above a smaller one's may have fallen out of equilibrium, and its entropy is then too high
| T (K) | Energy (meV/atom) | Heat capacity (k per shared site) | Strongest wave of Zn/Au |
| --- | --- | --- | --- |
| 40000 | 52.34 / 52.72 / 52.67 | 0.00 / 0.00 / 0.00 | 0.16 / 0.06 / 0.03 |
| 16000 | 50.32 / 50.69 / 50.76 | 0.00 / 0.00 / 0.00 | 0.16 / 0.06 / 0.03 |
| 9000 | 47.88 / 48.26 / 48.16 | 0.01 / 0.01 / 0.01 | 0.16 / 0.06 / 0.03 |
| 6000 | 45.12 / 45.47 / 45.46 | 0.02 / 0.02 / 0.02 | 0.16 / 0.06 / 0.03 |
| 4000 | 41.22 / 41.37 / 41.40 | 0.04 / 0.04 / 0.04 | 0.16 / 0.06 / 0.03 |
| 3000 | 37.44 / 37.69 / 37.66 | 0.06 / 0.07 / 0.07 | 0.16 / 0.06 / 0.03 |
| 2400 | 33.84 / 33.92 / 33.91 | 0.10 / 0.10 / 0.10 | 0.15 / 0.06 / 0.03 |
| 2000 | 30.30 / 30.31 / 30.46 | 0.13 / 0.13 / 0.14 | 0.15 / 0.06 / 0.03 |
| 1700 | 26.89 / 26.96 / 26.99 | 0.17 / 0.18 / 0.17 | 0.14 / 0.06 / 0.03 |
| 1450 | 23.24 / 23.29 / 23.33 | 0.21 / 0.21 / 0.21 | 0.14 / 0.06 / 0.03 |
| 1319 | 20.87 / 21.03 / 21.03 | 0.24 / 0.24 / 0.24 | 0.13 / 0.05 / 0.03 |
| 1268 | 19.94 / 20.05 / 20.04 | 0.25 / 0.25 / 0.25 | 0.13 / 0.05 / 0.03 |
| 1200 | 18.63 / 18.69 / 18.71 | 0.26 / 0.27 / 0.26 | 0.12 / 0.05 / 0.03 |
| 1167 | 17.93 / 18.05 / 18.06 | 0.28 / 0.27 / 0.28 | 0.12 / 0.05 / 0.03 |
| 1116 | 16.84 / 16.95 / 16.93 | 0.27 / 0.29 / 0.28 | 0.12 / 0.05 / 0.03 |
| 1050 | 15.38 / 15.50 / 15.48 | 0.29 / 0.29 / 0.29 | 0.11 / 0.05 / 0.03 |
| 1015 | 14.66 / 14.70 / 14.71 | 0.30 / 0.29 / 0.29 | 0.11 / 0.05 / 0.03 |
| 964 | 13.52 / 13.54 / 13.57 | 0.30 / 0.30 / 0.29 | 0.11 / 0.04 / 0.02 |
| 900 | 12.05 / 12.11 / 12.12 | 0.29 / 0.29 / 0.30 | 0.10 / 0.04 / 0.02 |
| 862 | 11.26 / 11.25 / 11.29 | 0.29 / 0.28 / 0.28 | 0.10 / 0.04 / 0.02 |
| 812 | 10.19 / 10.16 / 10.18 | 0.29 / 0.27 / 0.28 | 0.10 / 0.04 / 0.02 |
| 780 | 9.46 / 9.49 / 9.50 | 0.27 / 0.27 / 0.25 | 0.09 / 0.04 / 0.02 |
| 680 | 7.52 / 7.61 / 7.57 | 0.23 / 0.22 / 0.23 | 0.09 / 0.04 / 0.02 |
| 600 | 6.34 / 6.34 / 6.31 | 0.19 / 0.18 / 0.17 | 0.08 / 0.04 / 0.02 |
| 520 | 5.28 / 5.31 / 5.29 | 0.15 / 0.14 / 0.14 | 0.08 / 0.03 / 0.02 |
| 450 | 4.57 / 4.60 / 4.60 | 0.12 / 0.12 / 0.11 | 0.08 / 0.03 / 0.02 |
| 390 | 4.09 / 4.09 / 4.09 | 0.10 / 0.10 / 0.11 | 0.08 / 0.03 / 0.02 |
| 340 | 3.72 / 3.72 / 3.71 | 0.09 / 0.09 / 0.09 | 0.08 / 0.03 / 0.02 |
| 300 | 3.43 / 3.42 / 3.40 | 0.09 / 0.09 / 0.09 | 0.08 / 0.04 / 0.02 |
| 260 | 3.17 / 3.13 / 3.10 | 0.09 / 0.10 / 0.09 | 0.08 / 0.04 / 0.02 |
| 225 | 2.90 / 2.85 / 2.85 | 0.09 / 0.10 / 0.09 | 0.09 / 0.04 / 0.02 |
| 195 | 2.67 / 2.60 / 2.59 | 0.10 / 0.11 / 0.11 | 0.09 / 0.05 / 0.03 |
| 170 | 2.45 / 2.38 / 2.39 | 0.12 / 0.11 / 0.09 | 0.09 / 0.05 / 0.03 |
| 145 | 2.20 / 2.16 / 2.17 | 0.16 / 0.10 / 0.11 | 0.10 / 0.06 / 0.03 |
| 125 | 1.95 / 1.94 / 2.02 | 0.20 / 0.11 / 0.10 | 0.10 / 0.07 / 0.04 |
| 105 | 1.58 / 1.79 / 1.86 | 0.12 / 0.12 / 0.08 | 0.13 / 0.08 / 0.04 |
| 90 | 1.41 / 1.62 / 1.74 | 0.06 / 0.11 / 0.06 | 0.14 / 0.08 / 0.05 |
| 75 | 1.36 / 1.43 / 1.65 | 0.04 / 0.06 / 0.05 | 0.15 / 0.09 / 0.05 |
| 62 | 1.34 / 1.39 / 1.58 | 0.03 / 0.04 / 0.05 | 0.15 / 0.09 / 0.05 |
| 50 | 1.32 / 1.32 / 1.52 | 0.01 / 0.02 / 0.03 | 0.14 / 0.10 / 0.05 |
| 40 | 1.31 / 1.30 / 1.48 | 0.01 / 0.01 / 0.01 | 0.14 / 0.10 / 0.06 |
